# A test for a moment under strain for F2-1: CrGaPRu3O9

Its self-consistent runs, the preliminary ones and those for corrections included. Energies and band edges depend on the cutoff and k-points, and different programs and functionals share no zero. A gap that is reported also takes in k-points off these meshes
| Program | Functional | Cutoff (eV) | Cell | Å³/atom | k-points | Energy (eV) | Band edges on its mesh (eV) | Pressure (GPa) | Largest force (eV/Å) |
| --- | --- | --- | --- | --- | --- | --- | --- | --- | --- |
| Our DFT code | r2scan+rvv10 (spin) | 420 | Ga4Cr4Ru12P4O36 | 10.643 | 19 | −122847.98218 | 12.3920 12.8438 | −0.219 | 0.1588 |
| Our DFT code | r2scan+rvv10 (spin) | 420 | Ga4Cr4Ru12P4O36 | 10.643 | 19 | −122847.97174 | 12.3905 12.8216 | −0.186 | 0.1457 |
| Our DFT code | r2scan+rvv10 (spin) | 420 | Ga4Cr4Ru12P4O36 | 10.643 | 19 | −122847.95848 | 12.3938 12.8287 | −0.207 | 0.1734 |
| Our DFT code | r2scan+rvv10 (spin) | 420 | Ga4Cr4Ru12P4O36 | 10.643 | 19 | −122847.98104 | 12.3934 12.8219 | −0.218 | 0.1708 |
| Our DFT code | r2scan+rvv10 (spin) | 420 | Ga4Cr4Ru12P4O36 | 10.643 | 19 | −122847.95376 |  | −0.222 | 0.1634 |
| Our DFT code | r2scan+rvv10 (spin) | 420 | Ga4Cr4Ru12P4O36 | 10.643 | 19 | −122847.96290 | 12.3996 12.8342 | −0.207 | 0.1459 |
| Our DFT code | r2scan+rvv10 (spin) | 420 | Ga4Cr4Ru12P4O36 | 10.643 | 19 | −122847.95182 |  | −0.210 | 0.1484 |
| Our DFT code | r2scan+rvv10 (spin) | 420 | Ga4Cr4Ru12P4O36 | 10.643 | 19 | −122847.96089 | 12.3887 12.8059 | −0.205 | 0.1459 |
| Our DFT code | r2scan+rvv10 (spin) | 420 | Ga4Cr4Ru12P4O36 | 10.643 | 19 | −122847.95529 |  | −0.217 | 0.1492 |
| Our DFT code | r2scan+rvv10 (spin) | 420 | Ga4Cr4Ru12P4O36 | 10.643 | 19 | −122847.96994 | 12.3958 12.8238 | −0.213 | 0.1778 |
| Our DFT code | r2scan+rvv10 (spin) | 420 | Ga4Cr4Ru12P4O36 | 10.643 | 19 | −122847.96344 | 12.3928 12.8116 | −0.210 | 0.1612 |
| Our DFT code | r2scan+rvv10 (spin) | 420 | Ga4Cr4Ru12P4O36 | 10.643 | 19 | −122847.98216 | 12.3927 12.8086 | −0.235 | 0.1674 |
| Our DFT code | r2scan+rvv10 (non-collinear) | 420 | Ga4Cr4Ru12P4O36 | 10.643 | 19 | −122847.97620 | 12.3955 12.8028 |  |  |
